# Phonons of Cu2O in DFT: SrCoCu3O4

Calculated with VASP (r²SCAN+rVV10) and phonopy.

## The displacements

| Run | Atom | Displacement (Å) | Energy above the undisplaced cell (meV) | Restoring force over displacement (eV/Å²) | Electronic steps |
| --- | --- | --- | --- | --- | --- |
| 1 | O 1 | 0.0141 0.0141 0.0000 | 4.39 | 18.440 | 13 |
| 2 | Cu 33 | 0.0141 0.0141 0.0000 | 4.06 | 18.604 | 14 |
| 3 | O 1 | −0.0141 −0.0141 0.0000 | 4.39 | 18.424 | 14 |
| 4 | Cu 33 | −0.0141 −0.0141 0.0000 | 4.92 | 19.282 | 14 |

## The run that the report quotes

```
DAV:   8    -0.906544493652E+03   -0.88393E-03   -0.96906E-03  9096   0.509E-01    0.414E-01
DAV:   9    -0.906544454127E+03    0.39525E-04   -0.22450E-03  7352   0.332E-01    0.240E-01
DAV:  10    -0.906544552587E+03   -0.98461E-04   -0.14281E-03 11536   0.107E-01    0.901E-02
DAV:  11    -0.906544564468E+03   -0.11881E-04   -0.10245E-04  7320   0.646E-02    0.365E-02
DAV:  12    -0.906544566599E+03   -0.21306E-05   -0.37745E-05  8040   0.408E-02    0.255E-02
DAV:  13    -0.906544563382E+03    0.32165E-05   -0.17426E-05  5904   0.304E-02    0.210E-02
DAV:  14    -0.906544561821E+03    0.15617E-05   -0.41354E-06  3904   0.109E-02
   1 F= -.90654456E+03 E0= -.90654456E+03  d E =-.140244E-13
```

```
  FREE ENERGIE OF THE ION-ELECTRON SYSTEM (eV)
  ---------------------------------------------------
  free  energy   TOTEN  =      -906.54456182 eV

  energy  without entropy=     -906.54456182  energy(sigma->0) =     -906.54456182
 POSITION                                       TOTAL-FORCE (eV/Angst)
 -----------------------------------------------------------------------------------
      8.46706     -4.23353      0.00000        -0.002223      0.000888      0.000027
      4.23353      4.23353      0.00000        -0.122696     -0.122696      0.111806
      8.46706      4.23353      0.00000         0.000986      0.000415     -0.000508
      4.23353     -4.23353      0.00000         0.000400      0.000400     -0.000324
      8.46706      0.00000      0.00000         0.000075      0.000075     -0.000428
     12.70060      0.00000      0.00000         0.000415      0.000986     -0.000508
      0.00000      0.00000      0.00000         0.000798      0.000798     -0.000216
      4.23353      0.00000      0.00000         0.000888     -0.002223      0.000027
      8.46706     -4.23353      4.23353         0.000613     -0.000564     -0.000465
     12.70060     -4.23353      4.23353        -0.000640     -0.000640     -0.003890
      8.46706      4.23353      4.23353         0.000265      0.000340     -0.000003
     12.70060      4.23353      4.23353         0.000328      0.000328     -0.000897
      8.46706      0.00000      4.23353         0.000174      0.000174     -0.000135
     12.70060      0.00000      4.23353         0.000340      0.000265     -0.000003
     16.93413      0.00000      4.23353         0.000664      0.000664     -0.000438
      4.23353      0.00000      4.23353        -0.000564      0.000613     -0.000465
     10.58383     -6.35030      2.11677        -0.131726     -0.131726      0.124180
      6.35030      2.11677      2.11677        -0.002155      0.000911      0.000047
     10.58383      2.11677      2.11677         0.000402      0.000402     -0.000272
     14.81736      2.11677      2.11677         0.000962      0.000447     -0.000323
     10.58383     -2.11677      2.11677         0.000911     -0.002155      0.000047
     14.81736     -2.11677      2.11677         0.000918      0.000918     -0.000240
     10.58383      6.35030      2.11677         0.000447      0.000962     -0.000323
      6.35030     -2.11677      2.11677         0.000167      0.000167     -0.000510
     19.05089      2.11677      6.35030         0.000392      0.000392     -0.000894
     14.81736     -6.35030      6.35030         0.000307      0.000409      0.000034
     10.58383      2.11677      6.35030        -0.000501     -0.000501     -0.004145
     14.81736      2.11677      6.35030         0.000696     -0.000637     -0.000467
     10.58383     -2.11677      6.35030         0.000409      0.000307      0.000034
     14.81736     -2.11677      6.35030         0.000188      0.000188     -0.000193
     19.05089     -2.11677      6.35030        -0.000637      0.000696     -0.000467
     14.81736      6.35030      6.35030         0.000631      0.000631     -0.000412
     11.62807     -5.30606      1.05838         0.272685      0.272685     -0.247848
      7.40868      3.17515      1.05838         0.020607      0.021356     -0.021094
     11.64221      3.17515      1.05838         0.021037      0.021037     -0.021075
      7.40868     -5.29192      1.05838         0.020539      0.021388     -0.021125
     11.64221     -1.05838      1.05838         0.021356      0.020607     -0.021094
     15.87575     -1.05838      1.05838         0.020489      0.020489     -0.020836
      3.17515     -1.05838      1.05838         0.021388      0.020539     -0.021125
      7.40868     -1.05838      1.05838         0.021366      0.021366     -0.021375
     11.64221     -5.29192      5.29192         0.021013      0.021013     -0.021562
     15.87575     -5.29192      5.29192         0.021463      0.021391     -0.021122
     11.64221      3.17515      5.29192         0.020989      0.020989     -0.021539
     15.87575      3.17515      5.29192         0.020602      0.020989     -0.020695
     11.64221     -1.05838      5.29192         0.021391      0.021463     -0.021122
     15.87575     -1.05838      5.29192         0.021086      0.021086     -0.021081
     20.10928     -1.05838      5.29192         0.020989      0.020602     -0.020695
      7.40868     -1.05838      5.29192         0.021080      0.021080     -0.021079
      9.52545     -5.29192      3.17515        -0.027455      0.027572      0.027198
     13.75898     -5.29192      3.17515        -0.019406      0.021053      0.021654
      9.52545      3.17515      3.17515        -0.020779      0.021233      0.020753
     13.75898      3.17515      3.17515        -0.021073      0.021565      0.021085
      9.52545     -1.05838      3.17515        -0.020743      0.021093      0.020809
     13.75898     -1.05838      3.17515        -0.020626      0.020840      0.020426
     17.99251     -1.05838      3.17515        -0.020558      0.021258      0.020606
      5.29192     -1.05838      3.17515        -0.020566      0.020974      0.020737
     17.99251      3.17515      7.40868        -0.021042      0.021548      0.021085
     13.75898     -5.29192      7.40868        -0.020779      0.021251      0.020763
     17.99251     -5.29192      7.40868        -0.019520      0.021013      0.021505
     13.75898      3.17515      7.40868        -0.027366      0.027555      0.027042
      9.52545     -1.05838      7.40868        -0.020740      0.020917      0.020477
     13.75898     -1.05838      7.40868        -0.020744      0.021081      0.020775
     17.99251     -1.05838      7.40868        -0.020644      0.021052      0.020756
     22.22604     -1.05838      7.40868        -0.020504      0.021248      0.020617
     11.64221     -7.40868      3.17515         0.027572     -0.027455      0.027198
      7.40868      1.05838      3.17515         0.021093     -0.020743      0.020809
     11.64221      1.05838      3.17515         0.021233     -0.020779      0.020753
     15.87575      1.05838      3.17515         0.021258     -0.020558      0.020606
     11.64221     -3.17515      3.17515         0.021053     -0.019406      0.021654
     15.87575     -3.17515      3.17515         0.020840     -0.020626      0.020426
     11.64221      5.29191      3.17515         0.021565     -0.021073      0.021085
      7.40868     -3.17515      3.17515         0.020974     -0.020566      0.020737
     20.10928      1.05838      7.40868         0.021548     -0.021042      0.021085
     15.87575     -7.40868      7.40868         0.020917     -0.020740      0.020477
     11.64221      1.05838      7.40868         0.021013     -0.019520      0.021505
     15.87575      1.05838      7.40868         0.021052     -0.020644      0.020756
     11.64221     -3.17515      7.40868         0.021251     -0.020779      0.020763
     15.87575     -3.17515      7.40868         0.021081     -0.020744      0.020775
     20.10928     -3.17515      7.40868         0.027555     -0.027366      0.027042
     15.87575      5.29191      7.40868         0.021248     -0.020504      0.020617
      9.52545     -7.40868      1.05838        -0.029556     -0.029556     -0.025643
      5.29192      1.05838      1.05838        -0.020320     -0.020414     -0.021051
      9.52545      1.05838      1.05838        -0.020803     -0.020803     -0.021318
     13.75898      1.05838      1.05838        -0.021072     -0.021103     -0.021477
      9.52545     -3.17515      1.05838        -0.020414     -0.020320     -0.021051
     13.75898     -3.17515      1.05838        -0.029176     -0.029176     -0.025516
      9.52545      5.29191      1.05838        -0.021103     -0.021072     -0.021477
      5.29192     -3.17515      1.05838        -0.020776     -0.020776     -0.021251
     17.99251      1.05838      5.29192        -0.020544     -0.020544     -0.021445
     13.75898     -7.40868      5.29192        -0.020565     -0.020701     -0.020986
      9.52545      1.05838      5.29192        -0.020584     -0.020584     -0.021052
     13.75898      1.05838      5.29192        -0.020687     -0.020603     -0.020994
      9.52545     -3.17515      5.29192        -0.020701     -0.020565     -0.020986
     13.75898     -3.17515      5.29192        -0.020597     -0.020597     -0.021079
     17.99251     -3.17515      5.29192        -0.020603     -0.020687     -0.020994
     13.75898      5.29191      5.29192        -0.020523     -0.020523     -0.021467
 -----------------------------------------------------------------------------------
    total drift:                               -0.022394     -0.022577      0.021074
```

## Frequencies at the wave vectors that the supercell holds, in THz

(0.000, 0.500, 0.000): 0.88 0.88 2.35 2.35 2.54 2.54 2.99 2.99 3.00 3.00 7.37 7.37 17.04 17.04 18.54 18.54 19.20 19.20

(−0.250, −0.250, −0.250): 1.32 1.32 2.28 2.55 2.55 2.62 2.71 2.71 3.75 3.75 4.94 9.27 16.62 16.62 18.39 18.66 19.51 19.51

(0.500, 0.000, 0.500): 1.45 1.45 2.54 2.54 2.62 2.62 2.68 2.68 3.03 3.03 7.44 7.44 17.04 17.04 18.45 18.45 19.21 19.21

(0.500, 0.500, 0.500): 2.05 2.05 2.05 2.46 2.46 2.46 3.50 3.50 3.50 3.53 3.53 11.02 16.27 16.27 16.27 19.75 19.75 19.75

Further known sources of error: the phonons' missing dipole–dipole term.
